# More states and competing phases in DFT: K2Rb2AgHgAs6S18

DFT here is VASP in r²SCAN+rVV10.

S2, as DFT relaxed it:
P1; a 7.180, b 14.926, c 15.297, α 93.1, β 92.7, γ 101.6
K 0.235 0.968 0.878
K 0.609 0.776 0.821
K 0.677 0.772 0.288
K 0.073 0.592 0.154
Rb 0.883 0.127 0.254
Rb 0.802 0.220 0.752
Rb 0.502 0.403 0.161
Rb 0.009 0.570 0.704
Ag 0.881 0.969 0.714
Ag 0.344 0.909 0.339
Hg 0.412 0.416 0.648
Hg 0.336 0.459 0.378
As 0.296 0.000 0.122
As 0.208 0.003 0.549
As 0.705 0.916 0.530
As 0.746 0.045 0.947
As 0.943 0.311 0.048
As 0.884 0.388 0.489
As 0.358 0.262 0.484
As 0.379 0.342 0.876
As 0.602 0.606 0.985
As 0.526 0.650 0.585
As 0.130 0.669 0.394
As 0.079 0.748 0.986
S 0.645 0.998 0.809
S 0.347 0.055 0.256
S 0.565 0.157 0.945
S 0.395 0.827 0.999
S 0.687 0.962 0.398
S 0.189 0.947 0.678
S 0.355 0.758 0.627
S 0.399 0.828 0.513
S 0.455 0.879 0.127
S 0.508 0.094 0.575
S 0.647 0.219 0.069
S 0.525 0.150 0.455
S 0.312 0.282 0.741
S 0.993 0.364 0.182
S 0.211 0.457 0.869
S 0.039 0.136 0.925
S 0.352 0.301 0.345
S 0.756 0.373 0.617
S 0.034 0.115 0.583
S 0.048 0.183 0.469
S 0.116 0.193 0.051
S 0.183 0.471 0.533
S 0.295 0.520 0.992
S 0.347 0.606 0.321
S 0.063 0.750 0.845
S 0.641 0.627 0.125
S 0.922 0.870 0.006
S 0.681 0.421 0.855
S 0.110 0.768 0.293
S 0.518 0.584 0.712
S 0.754 0.517 0.465
S 0.846 0.564 0.348
S 0.759 0.484 0.978
S 0.824 0.740 0.620
S 0.988 0.920 0.134
S 0.875 0.800 0.503
Rb has 9 S at 3.21–4.04 Å (uncounted ones from 3.97); K has 7 S at 3.06–3.70 Å; Ag has 2 or 3 S at 2.38–2.58 Å; Hg has 3 or 4 S at 2.38–2.72 Å; As has 3 S at 2.14–2.36 Å; S–S contacts of 2.05–2.08 Å.

The relaxation of S2 on the coarser k-mesh, printed by the script:
step   energy/eV  volume/Å³  force/(eV/Å)  pressure/GPa  cycles
   1  -710.75013   1578.066        0.2517         0.693      15
   2    -710.767   1609.838        0.2489         0.373      15
   3    -710.871   1601.984        0.0669         0.081      27
   4  -710.87431   1601.505        0.0429         0.027      16
   5  -710.87676   1600.474        0.0291         0.093      27

VASP's OSZICAR for S2, on the final 4×2×2 k-mesh:
       N       E                     dE             d eps       ncg     rms          rms(c)
DAV:   1    -0.711533923676E+03   -0.71153E+03   -0.18284E+01 12015   0.265E+01    0.722E+00
DAV:   2    -0.711005189075E+03    0.52873E+00   -0.51027E+00 12525   0.129E+01    0.188E+01
DAV:   3    -0.711016091957E+03   -0.10903E-01   -0.67714E-01 13785   0.195E+00    0.154E+01
DAV:   4    -0.710996077840E+03    0.20014E-01   -0.95222E-02 15975   0.149E+00    0.403E+00
DAV:   5    -0.710915911462E+03    0.80166E-01   -0.33222E-01 13005   0.499E+00    0.290E+00
DAV:   6    -0.710935267300E+03   -0.19356E-01   -0.23688E-01 12390   0.119E+00    0.224E+00
DAV:   7    -0.710933340214E+03    0.19271E-02   -0.20771E-02 14235   0.683E-01    0.195E+00
DAV:   8    -0.710934060998E+03   -0.72078E-03   -0.34641E-03 13860   0.254E-01    0.153E+00
DAV:   9    -0.710933362000E+03    0.69900E-03   -0.81186E-04 12480   0.196E-01    0.419E-01
DAV:  10    -0.710933016378E+03    0.34562E-03   -0.95777E-04 13080   0.124E-01    0.257E-01
DAV:  11    -0.710932970361E+03    0.46017E-04   -0.35982E-04 12705   0.516E-02    0.188E-01
DAV:  12    -0.710932911981E+03    0.58380E-04   -0.27857E-05  6705   0.455E-02    0.146E-01
DAV:  13    -0.710932824459E+03    0.87521E-04   -0.45407E-04 11400   0.137E-01    0.380E-02
DAV:  14    -0.710932849848E+03   -0.25389E-04   -0.26250E-04  9135   0.301E-02    0.427E-02
DAV:  15    -0.710932847985E+03    0.18627E-05   -0.57649E-06  5220   0.118E-02
   1 F= -.71093285E+03 E0= -.71093285E+03  d E =-.316839E-19

S3, as DFT relaxed it:
P1; a 7.154, b 14.875, c 15.409, α 93.0, β 93.0, γ 101.6
K 0.231 0.966 0.877
K 0.023 0.576 0.701
K 0.608 0.775 0.823
K 0.680 0.774 0.286
Rb 0.886 0.125 0.255
Rb 0.796 0.220 0.752
Rb 0.493 0.397 0.160
Rb 0.076 0.593 0.156
Ag 0.876 0.967 0.711
Ag 0.351 0.910 0.342
Hg 0.412 0.415 0.651
Hg 0.339 0.461 0.379
As 0.293 0.995 0.120
As 0.207 0.004 0.550
As 0.709 0.914 0.532
As 0.742 0.042 0.945
As 0.940 0.307 0.049
As 0.882 0.390 0.497
As 0.366 0.264 0.484
As 0.368 0.340 0.876
As 0.591 0.603 0.986
As 0.526 0.650 0.590
As 0.130 0.670 0.400
As 0.071 0.743 0.982
S 0.643 0.996 0.808
S 0.348 0.051 0.253
S 0.561 0.155 0.944
S 0.389 0.822 0.998
S 0.694 0.961 0.401
S 0.190 0.950 0.679
S 0.360 0.762 0.631
S 0.399 0.829 0.517
S 0.446 0.871 0.126
S 0.509 0.094 0.575
S 0.643 0.215 0.067
S 0.531 0.150 0.455
S 0.307 0.279 0.741
S 0.989 0.357 0.183
S 0.198 0.455 0.865
S 0.036 0.134 0.924
S 0.351 0.302 0.346
S 0.767 0.385 0.628
S 0.034 0.118 0.583
S 0.055 0.185 0.470
S 0.114 0.189 0.050
S 0.185 0.470 0.535
S 0.282 0.517 0.987
S 0.358 0.611 0.331
S 0.059 0.746 0.842
S 0.614 0.623 0.126
S 0.918 0.867 0.002
S 0.672 0.420 0.857
S 0.110 0.771 0.301
S 0.515 0.584 0.716
S 0.756 0.519 0.469
S 0.853 0.562 0.352
S 0.748 0.480 0.981
S 0.827 0.738 0.624
S 0.982 0.915 0.130
S 0.875 0.796 0.506
Rb has 8 to 10 S at 3.22–4.15 Å (uncounted ones from 4.16); K has 6 to 8 S at 3.04–3.68 Å (uncounted ones from 3.75); Ag has 2 or 3 S at 2.39–2.57 Å; Hg has 3 or 4 S at 2.37–2.70 Å; As has 3 S at 2.15–2.36 Å; S–S contacts of 2.05–2.08 Å.

The relaxation of S3 on the coarser k-mesh, printed by the script:
step   energy/eV  volume/Å³  force/(eV/Å)  pressure/GPa  cycles
   1   -710.7092   1579.965        0.2563         0.692      15
   2  -710.72507   1611.775         0.254          0.37      16
   3  -710.83041   1603.933        0.0741         0.031      21
   4  -710.83573   1599.838        0.0639         0.076      16
   5   -710.8388   1600.762        0.0369          0.07      17

VASP's OSZICAR for S3, on the final 4×2×2 k-mesh:
       N       E                     dE             d eps       ncg     rms          rms(c)
DAV:   1    -0.711443181566E+03   -0.71144E+03   -0.17934E+01 11850   0.255E+01    0.718E+00
DAV:   2    -0.710950384156E+03    0.49280E+00   -0.47374E+00 12750   0.127E+01    0.187E+01
DAV:   3    -0.710965205184E+03   -0.14821E-01   -0.66396E-01 13845   0.190E+00    0.153E+01
DAV:   4    -0.710956606105E+03    0.85991E-02   -0.85044E-02 15690   0.132E+00    0.442E+00
DAV:   5    -0.710878290349E+03    0.78316E-01   -0.25938E-01 13095   0.446E+00    0.266E+00
DAV:   6    -0.710899304806E+03   -0.21014E-01   -0.23707E-01 12885   0.987E-01    0.241E+00
DAV:   7    -0.710894270631E+03    0.50342E-02   -0.25491E-02 13710   0.109E+00    0.192E+00
DAV:   8    -0.710895555578E+03   -0.12849E-02   -0.72914E-03 12900   0.324E-01    0.145E+00
DAV:   9    -0.710894945221E+03    0.61036E-03   -0.93674E-04 13155   0.206E-01    0.559E-01
DAV:  10    -0.710894848960E+03    0.96261E-04   -0.72910E-04 13410   0.622E-02    0.332E-01
DAV:  11    -0.710894708740E+03    0.14022E-03   -0.19927E-04 11775   0.707E-02    0.199E-01
DAV:  12    -0.710894608112E+03    0.10063E-03   -0.31297E-04 11235   0.992E-02    0.841E-02
DAV:  13    -0.710894612327E+03   -0.42149E-05   -0.15027E-04  8775   0.288E-02
   1 F= -.71089461E+03 E0= -.71089461E+03  d E =-.620100E-25

S4, as DFT relaxed it:
P1; a 7.173, b 14.970, c 15.253, α 92.7, β 92.2, γ 101.7
K 0.235 0.968 0.879
K 0.486 0.397 0.154
K 0.680 0.774 0.287
K 0.069 0.589 0.157
Rb 0.873 0.128 0.256
Rb 0.807 0.224 0.754
Rb 0.010 0.570 0.702
Rb 0.607 0.776 0.823
Ag 0.886 0.975 0.717
Ag 0.344 0.910 0.341
Hg 0.415 0.415 0.645
Hg 0.342 0.460 0.372
As 0.290 0.003 0.124
As 0.212 0.005 0.549
As 0.706 0.917 0.530
As 0.744 0.048 0.948
As 0.942 0.311 0.050
As 0.886 0.389 0.488
As 0.364 0.264 0.481
As 0.378 0.342 0.876
As 0.601 0.601 0.991
As 0.526 0.651 0.583
As 0.130 0.670 0.396
As 0.080 0.749 0.992
S 0.645 0.006 0.810
S 0.336 0.057 0.258
S 0.565 0.160 0.948
S 0.394 0.830 0.006
S 0.688 0.963 0.397
S 0.187 0.947 0.678
S 0.353 0.757 0.626
S 0.400 0.829 0.513
S 0.453 0.884 0.133
S 0.511 0.097 0.575
S 0.644 0.221 0.072
S 0.532 0.153 0.455
S 0.312 0.283 0.741
S 0.994 0.363 0.184
S 0.211 0.458 0.870
S 0.040 0.137 0.927
S 0.360 0.302 0.342
S 0.758 0.373 0.617
S 0.037 0.117 0.582
S 0.055 0.184 0.467
S 0.112 0.192 0.053
S 0.186 0.469 0.529
S 0.292 0.516 0.995
S 0.348 0.608 0.322
S 0.077 0.748 0.851
S 0.630 0.615 0.132
S 0.920 0.870 0.008
S 0.681 0.422 0.855
S 0.113 0.769 0.294
S 0.518 0.581 0.709
S 0.755 0.517 0.467
S 0.847 0.568 0.350
S 0.755 0.479 0.981
S 0.823 0.740 0.618
S 0.982 0.921 0.136
S 0.877 0.802 0.502
Rb has 8 or 10 S at 3.18–4.05 Å (uncounted ones from 3.83); K has 7 or 8 S at 3.07–3.86 Å; Ag has 2 or 3 S at 2.38–2.59 Å; Hg has 3 or 4 S at 2.38–2.71 Å; As has 3 S at 2.15–2.35 Å; S–S contacts of 2.05–2.08 Å.

The relaxation of S4 on the coarser k-mesh, printed by the script:
step   energy/eV  volume/Å³  force/(eV/Å)  pressure/GPa  cycles
   1  -710.69548   1579.616        0.2542         0.691      15
   2   -710.7128   1611.419          0.25         0.374      16
   3  -710.81547   1602.694        0.0697         0.098      13
   4  -710.81507   1608.139        0.0702         0.005      17
   5  -710.82283   1605.281        0.0198         0.026      29
   6  -710.82382    1599.91        0.0205         0.063      19

VASP's OSZICAR for S4, on the final 4×2×2 k-mesh:
       N       E                     dE             d eps       ncg     rms          rms(c)
DAV:   1    -0.711445457033E+03   -0.71145E+03   -0.17972E+01 11790   0.258E+01    0.724E+00
DAV:   2    -0.710946185123E+03    0.49927E+00   -0.48809E+00 12405   0.128E+01    0.180E+01
DAV:   3    -0.710955695661E+03   -0.95105E-02   -0.68318E-01 13500   0.201E+00    0.143E+01
DAV:   4    -0.710931856325E+03    0.23839E-01   -0.99664E-02 16170   0.149E+00    0.326E+00
DAV:   5    -0.710869699097E+03    0.62157E-01   -0.30614E-01 12945   0.476E+00    0.305E+00
DAV:   6    -0.710887170605E+03   -0.17472E-01   -0.22071E-01 12375   0.120E+00    0.231E+00
DAV:   7    -0.710884430272E+03    0.27403E-02   -0.18169E-02 14235   0.648E-01    0.190E+00
DAV:   8    -0.710884704838E+03   -0.27457E-03   -0.33720E-03 14250   0.176E-01    0.133E+00
DAV:   9    -0.710883920976E+03    0.78386E-03   -0.89423E-04 12480   0.216E-01    0.347E-01
DAV:  10    -0.710883683084E+03    0.23789E-03   -0.10659E-03 13125   0.117E-01    0.225E-01
DAV:  11    -0.710883646076E+03    0.37009E-04   -0.27426E-04 11880   0.468E-02    0.156E-01
DAV:  12    -0.710883580593E+03    0.65482E-04   -0.49537E-05  8355   0.551E-02    0.108E-01
DAV:  13    -0.710883536501E+03    0.44092E-04   -0.30251E-04 11340   0.994E-02    0.215E-02
DAV:  14    -0.710883550798E+03   -0.14297E-04   -0.16490E-04  8490   0.263E-02
   1 F= -.71088355E+03 E0= -.71088355E+03  d E =-.262757E-20

S6, as DFT relaxed it:
P1; a 7.088, b 15.042, c 15.147, α 93.6, β 90.6, γ 99.5
K 0.216 0.962 0.877
K 0.015 0.571 0.705
K 0.609 0.778 0.819
K 0.030 0.585 0.156
Rb 0.831 0.128 0.255
Rb 0.792 0.216 0.753
Rb 0.452 0.408 0.152
Rb 0.642 0.773 0.295
Ag 0.873 0.972 0.704
Ag 0.110 0.921 0.356
Hg 0.431 0.417 0.650
Hg 0.367 0.456 0.383
As 0.269 0.995 0.130
As 0.232 0.012 0.546
As 0.738 0.913 0.534
As 0.727 0.045 0.951
As 0.914 0.306 0.049
As 0.903 0.390 0.493
As 0.403 0.263 0.482
As 0.358 0.344 0.878
As 0.582 0.606 0.978
As 0.538 0.654 0.584
As 0.137 0.664 0.395
As 0.069 0.747 0.990
S 0.640 0.996 0.813
S 0.304 0.042 0.268
S 0.540 0.157 0.949
S 0.380 0.825 0.000
S 0.791 0.967 0.405
S 0.201 0.960 0.676
S 0.368 0.768 0.621
S 0.430 0.834 0.506
S 0.434 0.874 0.129
S 0.536 0.090 0.575
S 0.616 0.221 0.072
S 0.581 0.151 0.457
S 0.305 0.285 0.742
S 0.956 0.361 0.184
S 0.191 0.461 0.867
S 0.020 0.131 0.927
S 0.453 0.308 0.346
S 0.781 0.380 0.627
S 0.062 0.130 0.574
S 0.098 0.188 0.455
S 0.090 0.187 0.053
S 0.199 0.469 0.535
S 0.270 0.529 0.987
S 0.331 0.589 0.310
S 0.059 0.745 0.847
S 0.609 0.631 0.119
S 0.904 0.869 0.010
S 0.663 0.416 0.853
S 0.124 0.761 0.294
S 0.505 0.587 0.711
S 0.764 0.518 0.478
S 0.843 0.572 0.360
S 0.736 0.481 0.976
S 0.835 0.734 0.626
S 0.961 0.917 0.139
S 0.909 0.796 0.511
Rb has 9 or 10 S at 3.22–4.03 Å; K has 7 or 9 S at 3.03–3.85 Å (uncounted ones from 3.88); Ag has 2 or 3 S at 2.40–2.58 Å; Hg has 3 or 4 S at 2.39–2.65 Å; As has 3 S at 2.14–2.34 Å; S–S contacts of 2.05–2.07 Å.

The relaxation of S6 on the coarser k-mesh, printed by the script:
step   energy/eV  volume/Å³  force/(eV/Å)  pressure/GPa  cycles
   1  -710.68659   1569.743        0.2585         0.707      15
   2  -710.70629   1601.344        0.2589         0.378      16
   3  -710.80399    1593.78        0.0504         0.133      36
   4  -710.80556   1600.019        0.0316        -0.012      21
   5  -710.80788   1596.359        0.0293         0.013      28
   6    -710.806   1589.346        0.0289         0.091      18

VASP's OSZICAR for S6, on the final 4×2×2 k-mesh:
       N       E                     dE             d eps       ncg     rms          rms(c)
DAV:   1    -0.711243091045E+03   -0.71124E+03   -0.17246E+01 11730   0.206E+01    0.708E+00
DAV:   2    -0.710870891955E+03    0.37220E+00   -0.31846E+00 12600   0.113E+01    0.178E+01
DAV:   3    -0.710893103893E+03   -0.22212E-01   -0.56702E-01 13725   0.162E+00    0.143E+01
DAV:   4    -0.710915723846E+03   -0.22620E-01   -0.84507E-02 14685   0.167E+00    0.413E+00
DAV:   5    -0.710852109407E+03    0.63614E-01   -0.15516E-01 12855   0.356E+00    0.321E+00
DAV:   6    -0.710868640304E+03   -0.16531E-01   -0.20005E-01 14910   0.118E+00    0.358E+00
DAV:   7    -0.710863347876E+03    0.52924E-02   -0.19160E-02 12555   0.912E-01    0.247E+00
DAV:   8    -0.710864294293E+03   -0.94642E-03   -0.60343E-03 12840   0.200E-01    0.123E+00
DAV:   9    -0.710863587703E+03    0.70659E-03   -0.10418E-03 15180   0.190E-01    0.565E-01
DAV:  10    -0.710863237440E+03    0.35026E-03   -0.10464E-03 13995   0.120E-01    0.458E-01
DAV:  11    -0.710863103666E+03    0.13377E-03   -0.33757E-04 12945   0.756E-02    0.243E-01
DAV:  12    -0.710862941694E+03    0.16197E-03   -0.21980E-04 10665   0.107E-01    0.154E-01
DAV:  13    -0.710862891974E+03    0.49720E-04   -0.63971E-04 11715   0.136E-01    0.680E-02
DAV:  14    -0.710862913246E+03   -0.21273E-04   -0.19596E-04  8295   0.274E-02    0.581E-02
DAV:  15    -0.710862909727E+03    0.35197E-05   -0.49721E-06  5220   0.119E-02
   1 F= -.71086291E+03 E0= -.71086291E+03  d E =-.815744E-23

S7, as DFT relaxed it:
P1; a 7.111, b 15.014, c 15.154, α 93.7, β 90.6, γ 99.9
K 0.217 0.962 0.876
K 0.607 0.776 0.820
K 0.649 0.770 0.292
K 0.036 0.585 0.157
Rb 0.827 0.126 0.253
Rb 0.794 0.214 0.751
Rb 0.458 0.406 0.152
Rb 0.003 0.566 0.705
Ag 0.872 0.969 0.703
Ag 0.103 0.924 0.353
Hg 0.431 0.418 0.648
Hg 0.367 0.460 0.380
As 0.268 0.995 0.129
As 0.225 0.009 0.542
As 0.732 0.914 0.528
As 0.728 0.043 0.948
As 0.914 0.306 0.048
As 0.901 0.389 0.487
As 0.392 0.262 0.479
As 0.369 0.342 0.877
As 0.586 0.607 0.980
As 0.535 0.654 0.584
As 0.134 0.668 0.395
As 0.070 0.747 0.990
S 0.638 0.994 0.810
S 0.299 0.046 0.266
S 0.542 0.155 0.947
S 0.381 0.826 0.001
S 0.772 0.961 0.396
S 0.199 0.959 0.674
S 0.364 0.768 0.620
S 0.425 0.833 0.505
S 0.434 0.874 0.130
S 0.529 0.090 0.570
S 0.615 0.218 0.070
S 0.570 0.151 0.453
S 0.310 0.284 0.740
S 0.958 0.359 0.183
S 0.199 0.459 0.869
S 0.021 0.131 0.923
S 0.445 0.310 0.345
S 0.769 0.369 0.617
S 0.054 0.127 0.570
S 0.087 0.186 0.451
S 0.091 0.187 0.050
S 0.197 0.467 0.532
S 0.276 0.526 0.989
S 0.337 0.596 0.311
S 0.061 0.747 0.847
S 0.618 0.630 0.121
S 0.904 0.868 0.009
S 0.672 0.417 0.852
S 0.117 0.764 0.292
S 0.506 0.587 0.710
S 0.764 0.518 0.475
S 0.843 0.573 0.358
S 0.743 0.483 0.975
S 0.831 0.737 0.624
S 0.959 0.917 0.139
S 0.903 0.797 0.507
Rb has 8 to 10 S at 3.21–3.92 Å; K has 7 or 10 S at 3.05–3.77 Å (uncounted ones from 3.86); Ag has 2 or 3 S at 2.40–2.59 Å; Hg has 3 or 4 S at 2.39–2.67 Å; As has 3 S at 2.14–2.35 Å; S–S contacts of 2.05–2.07 Å.

The relaxation of S7 on the coarser k-mesh, printed by the script:
step   energy/eV  volume/Å³  force/(eV/Å)  pressure/GPa  cycles
   1  -710.69392   1566.907        0.2578         0.707      18
   2  -710.71347   1598.452        0.2575         0.387      16
   3  -710.81171   1591.392        0.0506         0.051      24
   4  -710.81548   1590.169        0.0315         0.029      18

VASP's OSZICAR for S7, on the final 4×2×2 k-mesh:
       N       E                     dE             d eps       ncg     rms          rms(c)
DAV:   1    -0.711332095061E+03   -0.71133E+03   -0.17373E+01 11670   0.241E+01    0.716E+00
DAV:   2    -0.710919627187E+03    0.41247E+00   -0.41889E+00 12225   0.126E+01    0.175E+01
DAV:   3    -0.710929373577E+03   -0.97464E-02   -0.62266E-01 13800   0.188E+00    0.138E+01
DAV:   4    -0.710919394709E+03    0.99789E-02   -0.84266E-02 16080   0.113E+00    0.324E+00
DAV:   5    -0.710865587758E+03    0.53807E-01   -0.26425E-01 12960   0.450E+00    0.312E+00
DAV:   6    -0.710882798840E+03   -0.17211E-01   -0.20079E-01 12420   0.937E-01    0.249E+00
DAV:   7    -0.710877873215E+03    0.49256E-02   -0.16647E-02 14010   0.831E-01    0.198E+00
DAV:   8    -0.710878474656E+03   -0.60144E-03   -0.58280E-03 13275   0.177E-01    0.131E+00
DAV:   9    -0.710877773442E+03    0.70121E-03   -0.83112E-04 13410   0.205E-01    0.375E-01
DAV:  10    -0.710877614069E+03    0.15937E-03   -0.98644E-04 13530   0.946E-02    0.235E-01
DAV:  11    -0.710877557302E+03    0.56766E-04   -0.17125E-04 11025   0.508E-02    0.151E-01
DAV:  12    -0.710877497327E+03    0.59976E-04   -0.99466E-05  8835   0.583E-02    0.105E-01
DAV:  13    -0.710877462078E+03    0.35248E-04   -0.21459E-04 10020   0.851E-02    0.306E-02
DAV:  14    -0.710877473724E+03   -0.11646E-04   -0.10117E-04  7875   0.241E-02
   1 F= -.71087747E+03 E0= -.71087747E+03  d E =-.255448E-35

S8, as DFT relaxed it:
P1; a 7.106, b 15.033, c 15.150, α 93.4, β 91.3, γ 99.8
K 0.225 0.965 0.878
K 0.018 0.571 0.703
K 0.646 0.768 0.293
K 0.038 0.585 0.154
Rb 0.834 0.127 0.255
Rb 0.796 0.220 0.752
Rb 0.464 0.407 0.154
Rb 0.608 0.779 0.819
Ag 0.879 0.974 0.707
Ag 0.100 0.921 0.353
Hg 0.427 0.415 0.648
Hg 0.360 0.457 0.380
As 0.270 0.997 0.131
As 0.225 0.007 0.545
As 0.732 0.911 0.529
As 0.734 0.047 0.947
As 0.921 0.307 0.050
As 0.898 0.389 0.491
As 0.394 0.261 0.482
As 0.363 0.344 0.877
As 0.586 0.606 0.981
As 0.536 0.650 0.581
As 0.130 0.665 0.392
As 0.079 0.748 0.990
S 0.641 0.005 0.808
S 0.295 0.045 0.268
S 0.547 0.159 0.948
S 0.388 0.829 0.005
S 0.773 0.960 0.398
S 0.196 0.952 0.675
S 0.364 0.764 0.616
S 0.424 0.831 0.502
S 0.438 0.877 0.134
S 0.530 0.088 0.574
S 0.623 0.220 0.072
S 0.570 0.149 0.456
S 0.307 0.284 0.742
S 0.966 0.361 0.185
S 0.195 0.461 0.867
S 0.027 0.135 0.925
S 0.429 0.306 0.346
S 0.779 0.381 0.625
S 0.055 0.124 0.575
S 0.088 0.185 0.457
S 0.097 0.189 0.053
S 0.194 0.468 0.532
S 0.275 0.526 0.988
S 0.335 0.594 0.311
S 0.079 0.746 0.847
S 0.617 0.630 0.122
S 0.910 0.868 0.006
S 0.667 0.418 0.854
S 0.112 0.762 0.290
S 0.505 0.584 0.708
S 0.761 0.517 0.472
S 0.841 0.569 0.354
S 0.742 0.482 0.977
S 0.832 0.732 0.622
S 0.962 0.917 0.136
S 0.901 0.794 0.507
Rb has 8 or 9 S at 3.20–4.03 Å; K has 7 to 9 S at 3.07–3.78 Å (uncounted ones from 3.86); Ag has 2 or 3 S at 2.39–2.59 Å; Hg has 3 or 4 S at 2.39–2.66 Å; As has 3 S at 2.14–2.35 Å; S–S contacts of 2.05–2.07 Å.

The relaxation of S8 on the coarser k-mesh, printed by the script:
step   energy/eV  volume/Å³  force/(eV/Å)  pressure/GPa  cycles
   1  -710.67743   1569.764        0.2544         0.705      15
   2  -710.69452   1601.364        0.2486         0.379      17
   3  -710.79422   1595.005        0.0968         0.079      21
   4  -710.79595   1590.723         0.102         0.045      20
   5  -710.80242   1591.255        0.0176         0.051      25

VASP's OSZICAR for S8, on the final 4×2×2 k-mesh:
       N       E                     dE             d eps       ncg     rms          rms(c)
DAV:   1    -0.711455179197E+03   -0.71146E+03   -0.18124E+01 11745   0.265E+01    0.729E+00
DAV:   2    -0.710946810940E+03    0.50837E+00   -0.51662E+00 12285   0.129E+01    0.175E+01
DAV:   3    -0.710948948946E+03   -0.21380E-02   -0.68361E-01 13725   0.207E+00    0.138E+01
DAV:   4    -0.710907125152E+03    0.41824E-01   -0.10694E-01 15780   0.169E+00    0.305E+00
DAV:   5    -0.710851776244E+03    0.55349E-01   -0.31987E-01 13200   0.461E+00    0.250E+00
DAV:   6    -0.710867893805E+03   -0.16118E-01   -0.21964E-01 12450   0.133E+00    0.221E+00
DAV:   7    -0.710866391785E+03    0.15020E-02   -0.16461E-02 14310   0.527E-01    0.199E+00
DAV:   8    -0.710866673781E+03   -0.28200E-03   -0.26310E-03 14430   0.156E-01    0.147E+00
DAV:   9    -0.710865711471E+03    0.96231E-03   -0.10831E-03 12165   0.258E-01    0.395E-01
DAV:  10    -0.710865462367E+03    0.24910E-03   -0.14571E-03 13335   0.139E-01    0.242E-01
DAV:  11    -0.710865444111E+03    0.18256E-04   -0.33391E-04 11790   0.483E-02    0.204E-01
DAV:  12    -0.710865400553E+03    0.43558E-04   -0.32297E-05  7335   0.454E-02    0.168E-01
DAV:  13    -0.710865366336E+03    0.34217E-04   -0.33026E-04 11355   0.104E-01    0.495E-02
DAV:  14    -0.710865380716E+03   -0.14379E-04   -0.15972E-04  8355   0.267E-02
   1 F= -.71086538E+03 E0= -.71086538E+03  d E =-.208875E-16

S397, as DFT relaxed it:
P1; a 6.927, b 14.511, c 16.056, α 93.7, β 93.6, γ 100.8
K 0.181 0.927 0.860
K 0.206 0.950 0.351
K 0.207 0.390 0.355
K 0.073 0.579 0.156
Rb 0.830 0.120 0.228
Rb 0.810 0.222 0.763
Rb 0.487 0.381 0.154
Rb 0.055 0.609 0.703
Ag 0.719 0.965 0.665
Ag 0.709 0.788 0.831
Hg 0.413 0.395 0.639
Hg 0.662 0.721 0.311
As 0.284 0.003 0.109
As 0.172 0.041 0.577
As 0.731 0.919 0.476
As 0.709 0.024 0.945
As 0.943 0.299 0.032
As 0.903 0.390 0.534
As 0.490 0.251 0.457
As 0.360 0.348 0.874
As 0.580 0.607 0.998
As 0.546 0.688 0.606
As 0.130 0.655 0.393
As 0.056 0.736 0.011
S 0.626 0.946 0.821
S 0.342 0.090 0.224
S 0.535 0.144 0.927
S 0.377 0.816 0.009
S 0.690 0.908 0.338
S 0.076 0.037 0.702
S 0.398 0.824 0.613
S 0.415 0.842 0.487
S 0.444 0.876 0.130
S 0.516 0.093 0.601
S 0.630 0.210 0.043
S 0.577 0.106 0.477
S 0.307 0.280 0.746
S 0.980 0.347 0.165
S 0.193 0.470 0.864
S 0.015 0.110 0.920
S 0.594 0.284 0.338
S 0.785 0.407 0.658
S 0.087 0.183 0.550
S 0.148 0.188 0.426
S 0.107 0.173 0.038
S 0.216 0.476 0.549
S 0.261 0.521 0.987
S 0.370 0.600 0.325
S 0.994 0.711 0.876
S 0.595 0.614 0.133
S 0.885 0.858 0.017
S 0.675 0.426 0.864
S 0.023 0.737 0.291
S 0.546 0.647 0.733
S 0.769 0.510 0.480
S 0.882 0.521 0.365
S 0.738 0.478 0.987
S 0.860 0.779 0.617
S 0.973 0.927 0.134
S 0.898 0.796 0.492
Rb has 7 to 9 S at 3.16–3.90 Å (uncounted ones from 3.96); K has 6 or 7 S at 3.05–3.67 Å (uncounted ones from 3.69); Ag has 3 or 4 S at 2.47–2.77 Å; Hg has 3 S at 2.43–2.69 Å; As has 3 S at 2.13–2.38 Å; S–S contacts of 2.05–2.06 Å.

The relaxation of S397 on the coarser k-mesh, printed by the script:
step   energy/eV  volume/Å³  force/(eV/Å)  pressure/GPa  cycles
   1  -710.31211   1551.244        0.2648         0.694      19
   2  -710.33366    1582.47        0.2603         0.379      15
   3  -710.41983   1579.862        0.1649         0.049      23
   4   -710.4188   1575.768        0.1865         0.039      34
   5  -710.43377   1577.564        0.0236         0.058      19

VASP's OSZICAR for S397, on the final 4×2×2 k-mesh:
       N       E                     dE             d eps       ncg     rms          rms(c)
DAV:   1    -0.710875445594E+03   -0.71088E+03   -0.16807E+01 11580   0.208E+01    0.702E+00
DAV:   2    -0.710529031689E+03    0.34641E+00   -0.29584E+00 12390   0.115E+01    0.170E+01
DAV:   3    -0.710547283282E+03   -0.18252E-01   -0.55301E-01 13815   0.168E+00    0.132E+01
DAV:   4    -0.710561796103E+03   -0.14513E-01   -0.74509E-02 15090   0.127E+00    0.295E+00
DAV:   5    -0.710521652839E+03    0.40143E-01   -0.20901E-01 12900   0.415E+00    0.391E+00
DAV:   6    -0.710532652828E+03   -0.11000E-01   -0.13239E-01 12510   0.755E-01    0.316E+00
DAV:   7    -0.710529241582E+03    0.34112E-02   -0.12439E-02 14220   0.658E-01    0.224E+00
DAV:   8    -0.710529437738E+03   -0.19616E-03   -0.37218E-03 12900   0.133E-01    0.953E-01
DAV:   9    -0.710528609597E+03    0.82814E-03   -0.83490E-04 13845   0.208E-01    0.429E-01
DAV:  10    -0.710528378831E+03    0.23077E-03   -0.11770E-03 13590   0.118E-01    0.273E-01
DAV:  11    -0.710528299360E+03    0.79472E-04   -0.25268E-04 11925   0.663E-02    0.121E-01
DAV:  12    -0.710528236220E+03    0.63140E-04   -0.13449E-04  9675   0.746E-02    0.675E-02
DAV:  13    -0.710528225805E+03    0.10415E-04   -0.27709E-04 10635   0.857E-02    0.547E-02
DAV:  14    -0.710528229515E+03   -0.37094E-05   -0.55507E-05  6750   0.350E-02
   1 F= -.71052823E+03 E0= -.71052823E+03  d E =-.523960E-13

S2911, as DFT relaxed it:
P1; a 7.939, b 7.965, c 12.177, α 84.0, β 89.5, γ 84.4
K 0.906 0.412 0.076
K 0.557 0.926 0.198
Rb 0.389 0.034 0.832
Rb 0.090 0.655 0.801
Ag 0.717 0.350 0.804
Hg 0.289 0.375 0.230
As 0.944 0.157 0.627
As 0.318 0.104 0.461
As 0.673 0.837 0.572
As 0.987 0.759 0.406
As 0.356 0.508 0.573
As 0.696 0.440 0.383
S 0.886 0.977 0.012
S 0.431 0.550 0.984
S 0.173 0.959 0.596
S 0.121 0.309 0.400
S 0.607 0.327 0.236
S 0.789 0.953 0.719
S 0.618 0.699 0.977
S 0.025 0.022 0.146
S 0.880 0.619 0.560
S 0.795 0.985 0.420
S 0.233 0.146 0.089
S 0.511 0.574 0.714
S 0.243 0.644 0.083
S 0.684 0.160 0.983
S 0.485 0.242 0.572
S 0.469 0.635 0.413
S 0.848 0.631 0.276
S 0.031 0.265 0.772
Rb has 7 S at 3.25–3.63 Å; K has 8 S at 3.11–3.65 Å; Ag has 3 S at 2.48–2.55 Å; Hg has 4 S at 2.48–2.71 Å; As has 3 S at 2.20–2.34 Å; S–S contacts of 1.98–2.08 Å.

The relaxation of S2911 on the coarser k-mesh, printed by the script:
step   energy/eV  volume/Å³  force/(eV/Å)  pressure/GPa  cycles
   1  -354.70121     753.02        0.1717         0.745      31
   2  -354.71057    768.166        0.1709         0.503      14
   3  -354.73592    769.628        0.2281        -0.002      20
   4   -354.7365    762.555        0.1631         0.014      20
   5   -354.7467    763.771        0.0421         0.106       5
   6  -354.74799    762.149        0.0223         0.124      20

VASP's OSZICAR for S2911, on the final 3×3×2 k-mesh:
       N       E                     dE             d eps       ncg     rms          rms(c)
DAV:   1     0.553309750037E+04    0.55331E+04   -0.99676E+04 11904   0.497E+03
DAV:   2     0.128213078583E+04   -0.42510E+04   -0.38953E+04  7080   0.157E+03
DAV:   3    -0.137904290559E+03   -0.14200E+04   -0.13263E+04  8352   0.399E+02
DAV:   4    -0.404200098510E+03   -0.26630E+03   -0.25077E+03 10924   0.187E+02
DAV:   5    -0.429930608740E+03   -0.25731E+02   -0.24507E+02 11176   0.627E+01
DAV:   6    -0.432131351788E+03   -0.22007E+01   -0.21533E+01 11928   0.173E+01    0.851E+01
DAV:   7    -0.356736455414E+03    0.75395E+02   -0.39692E+01 10184   0.359E+01    0.428E+01
DAV:   8    -0.355409263389E+03    0.13272E+01   -0.70568E+00 11792   0.103E+01    0.259E+01
DAV:   9    -0.354965694670E+03    0.44357E+00   -0.16762E+00 11392   0.521E+00    0.209E+01
DAV:  10    -0.354826078162E+03    0.13962E+00   -0.47298E-01 10192   0.362E+00    0.152E+01
DAV:  11    -0.354643482003E+03    0.18260E+00   -0.15559E+00  9264   0.589E+00    0.485E+00
DAV:  12    -0.354755733886E+03   -0.11225E+00   -0.54878E-01  9848   0.250E+00    0.256E+00
DAV:  13    -0.354755167287E+03    0.56660E-03   -0.64381E-02 11376   0.137E+00    0.131E+00
DAV:  14    -0.354744774144E+03    0.10393E-01   -0.48176E-02 10856   0.894E-01    0.726E-01
DAV:  15    -0.354744557340E+03    0.21680E-03   -0.16813E-02 10968   0.415E-01    0.525E-01
DAV:  16    -0.354744303142E+03    0.25420E-03   -0.30237E-03 11176   0.328E-01    0.353E-01
DAV:  17    -0.354743943154E+03    0.35999E-03   -0.12780E-03 10072   0.161E-01    0.142E-01
DAV:  18    -0.354743829501E+03    0.11365E-03   -0.90953E-04 10672   0.100E-01    0.116E-01
DAV:  19    -0.354743752556E+03    0.76946E-04   -0.33222E-04  9392   0.106E-01    0.566E-02
DAV:  20    -0.354743761106E+03   -0.85503E-05   -0.19417E-04  9712   0.530E-02    0.393E-02
DAV:  21    -0.354743764471E+03   -0.33656E-05   -0.32831E-05  7224   0.405E-02
   1 F= -.35474376E+03 E0= -.35474376E+03  d E =-.414361E-12  mag=     1.0003

S3262, as DFT relaxed it:
P1; a 9.196, b 9.554, c 9.616, α 68.2, β 76.7, γ 79.8
K 0.295 0.799 0.604
K 0.707 0.008 0.354
Rb 0.932 0.590 0.285
Rb 0.433 0.779 0.074
Ag 0.596 0.283 0.890
Hg 0.113 0.438 0.773
As 0.975 0.050 0.956
As 0.868 0.895 0.750
As 0.726 0.615 0.705
As 0.502 0.458 0.511
As 0.311 0.309 0.336
As 0.126 0.156 0.182
S 0.249 0.473 0.109
S 0.413 0.507 0.919
S 0.055 0.830 0.897
S 0.065 0.932 0.189
S 0.931 0.764 0.586
S 0.249 0.527 0.514
S 0.027 0.087 0.588
S 0.951 0.204 0.388
S 0.828 0.402 0.682
S 0.766 0.595 0.946
S 0.547 0.353 0.307
S 0.931 0.423 0.006
S 0.578 0.681 0.384
S 0.733 0.027 0.021
S 0.340 0.083 0.278
S 0.369 0.117 0.695
S 0.355 0.172 0.879
S 0.527 0.943 0.691
Rb has 9 or 10 S at 3.24–3.95 Å (uncounted ones from 3.89); K has 8 or 9 S at 3.10–3.67 Å; Ag has 4 S at 2.54–2.66 Å; Hg has 2 S at 2.43–2.44 Å; As has 3 S at 2.15–2.44 Å; S–S contacts of 2.00–2.05 Å.

The relaxation of S3262 on the coarser k-mesh, printed by the script:
step   energy/eV  volume/Å³  force/(eV/Å)  pressure/GPa  cycles
   1  -354.67531    749.085        0.2893         0.769      24
   2  -354.67509    764.157        0.2857         0.358      15
   3  -354.72038    753.184        0.1695         0.449      19
   4  -354.71196    764.322        0.1307        -0.187      16
   5  -354.73873    760.762        0.0456         0.037      21
   6  -354.74004    759.309        0.0242          0.06      20

VASP's OSZICAR for S3262, on the final 3×3×3 k-mesh:
       N       E                     dE             d eps       ncg     rms          rms(c)
DAV:   1     0.554093615871E+04    0.55409E+04   -0.98675E+04 16700   0.500E+03
DAV:   2     0.127310837449E+04   -0.42678E+04   -0.39102E+04  9904   0.159E+03
DAV:   3    -0.142255261472E+03   -0.14154E+04   -0.13250E+04 11752   0.401E+02
DAV:   4    -0.405731091985E+03   -0.26348E+03   -0.24964E+03 15396   0.187E+02
DAV:   5    -0.431203081656E+03   -0.25472E+02   -0.23958E+02 15464   0.626E+01
DAV:   6    -0.433579340738E+03   -0.23763E+01   -0.22868E+01 16720   0.176E+01    0.926E+01
DAV:   7    -0.356892496269E+03    0.76687E+02   -0.85349E+01 14336   0.420E+01    0.331E+01
DAV:   8    -0.355490613107E+03    0.14019E+01   -0.12645E+01 16480   0.177E+01    0.202E+01
DAV:   9    -0.354841025488E+03    0.64959E+00   -0.32633E+00 16624   0.109E+01    0.182E+01
DAV:  10    -0.354784259735E+03    0.56766E-01   -0.75365E-01 15752   0.387E+00    0.159E+01
DAV:  11    -0.354721544514E+03    0.62715E-01   -0.63698E-01 11664   0.328E+00    0.450E+00
DAV:  12    -0.354740548695E+03   -0.19004E-01   -0.45572E-01 14952   0.403E+00    0.718E+00
DAV:  13    -0.354758688474E+03   -0.18140E-01   -0.11452E-01 14520   0.115E+00    0.606E+00
DAV:  14    -0.354758099564E+03    0.58891E-03   -0.72530E-03 18544   0.380E-01    0.634E+00
DAV:  15    -0.354749947880E+03    0.81517E-02   -0.42886E-02 13904   0.216E+00    0.287E+00
DAV:  16    -0.354750669147E+03   -0.72127E-03   -0.71483E-02 15088   0.112E+00    0.292E+00
DAV:  17    -0.354750807173E+03   -0.13803E-03   -0.78366E-03 14592   0.288E-01    0.282E+00
DAV:  18    -0.354750266262E+03    0.54091E-03   -0.13523E-03 16848   0.266E-01    0.260E+00
DAV:  19    -0.354750169141E+03    0.97121E-04   -0.21070E-03 14712   0.272E-01    0.119E+00
DAV:  20    -0.354749831878E+03    0.33726E-03   -0.35219E-03 14072   0.564E-01    0.518E-01
DAV:  21    -0.354750153503E+03   -0.32162E-03   -0.26939E-03 14176   0.194E-01    0.387E-01
DAV:  22    -0.354750109569E+03    0.43934E-04   -0.14312E-04 12536   0.968E-02    0.204E-01
DAV:  23    -0.354750096576E+03    0.12993E-04   -0.28226E-04 13128   0.143E-01    0.604E-02
DAV:  24    -0.354750106638E+03   -0.10063E-04   -0.90977E-05 10928   0.451E-02    0.106E-01
DAV:  25    -0.354750111015E+03   -0.43772E-05   -0.70473E-06  6216   0.190E-02
   1 F= -.35475011E+03 E0= -.35475011E+03  d E =-.494943E-15  mag=     0.9998
